# Phonons of Re in DFT: CoRe6Au

Calculated with VASP (r²SCAN+rVV10) and phonopy.

## The displacements

| Run | Atom | Displacement (Å) | Energy above the undisplaced cell (meV) | Restoring force over displacement (eV/Å²) | Electronic steps |
| --- | --- | --- | --- | --- | --- |
| 1 | Re 1 | −0.0053 0.0091 0.0170 | 2.73 | 13.362 | 20 |
| 2 | Re 1 | 0.0053 −0.0091 −0.0170 | 2.73 | 13.376 | 21 |

## The run that the report quotes

```
DAV:  15    -0.258562460804E+04    0.34021E-04   -0.59710E-04 27520   0.542E-02    0.206E-01
DAV:  16    -0.258562459341E+04    0.14623E-04   -0.91503E-05 26408   0.233E-02    0.171E-01
DAV:  17    -0.258562458590E+04    0.75175E-05   -0.25523E-05 22896   0.115E-02    0.123E-01
DAV:  18    -0.258562458545E+04    0.44501E-06   -0.31625E-05 22256   0.136E-02    0.890E-02
DAV:  19    -0.258562458854E+04   -0.30863E-05   -0.19528E-05 22032   0.114E-02    0.508E-02
DAV:  20    -0.258562459211E+04   -0.35750E-05   -0.41998E-06 15776   0.535E-03    0.322E-02
DAV:  21    -0.258562459243E+04   -0.31930E-06   -0.80588E-07 11848   0.222E-03
   1 F= -.25856246E+04 E0= -.25855310E+04  d E =-.187088E+00
```

```
  FREE ENERGIE OF THE ION-ELECTRON SYSTEM (eV)
  ---------------------------------------------------
  free  energy   TOTEN  =     -2585.62459243 eV

  energy  without entropy=    -2585.43750470  energy(sigma->0) =    -2585.53104857
 POSITION                                       TOTAL-FORCE (eV/Angst)
 -----------------------------------------------------------------------------------
      0.00527     -7.96337      1.09378        -0.083155      0.138462      0.214637
      2.75543     -7.95424      1.11077         0.027187      0.006991      0.001412
      5.51086     -7.95424      1.11077        -0.002921     -0.003553     -0.010811
     -0.00000     -3.18169      1.11077        -0.004184     -0.004175     -0.003610
      6.88857    -10.34051      1.11077         0.026903     -0.032096      0.001390
      1.37771     -5.56797      1.11077        -0.023139     -0.021450      0.001199
      4.13314     -5.56797      1.11077        -0.005398      0.004275     -0.001598
      6.88857     -5.56797      1.11077        -0.008259     -0.012588      0.001090
      2.75543     -3.18169      1.11077         0.000580     -0.001694     -0.011003
      5.51086     -3.18169      1.11077         0.009899     -0.001806      0.000746
      1.37771     -0.79542      1.11077         0.011366     -0.043436      0.001895
      4.13314    -10.34051      1.11077         0.001929     -0.000992     -0.003721
      0.00000      1.59085      5.55386        -0.001823     -0.002598      0.003960
      2.75543     -7.95424      5.55386        -0.009059      0.000601     -0.027892
      5.51086     -7.95424      5.55386        -0.000824     -0.002272      0.002710
     -0.00000     -3.18169      5.55386         0.004376      0.003810     -0.016754
     -1.37772     -5.56797      5.55386         0.003020     -0.010344     -0.034120
      1.37771     -5.56797      5.55386        -0.009334     -0.004342     -0.016464
      4.13314     -5.56797      5.55386        -0.004680     -0.000056     -0.010170
     -1.37771     -0.79542      5.55386         0.000343      0.005795     -0.027695
      2.75543     -3.18169      5.55386        -0.002895      0.000216     -0.000461
      5.51086     -3.18169      5.55386         0.002896     -0.003188     -0.013172
      1.37771     -0.79542      5.55386        -0.002019      0.001838     -0.010388
      4.13314     -0.79542      5.55386        -0.002336     -0.006497     -0.013512
      1.37771     -8.74966      3.33232        -0.018409      0.012359     -0.002434
      4.13314     -8.74966      3.33232        -0.001583     -0.002936      0.000918
      6.88857     -8.74966      3.33232         0.007066     -0.002388     -0.000980
      1.37771     -3.97712      3.33232        -0.001372     -0.003507     -0.000814
     -0.00000     -6.36339      3.33232         0.002091     -0.030225     -0.031615
      2.75543     -6.36339      3.33232         0.005135     -0.001015      0.012287
      5.51086     -6.36339      3.33232         0.002733      0.005787      0.005234
     -0.00000     -1.59085      3.33232         0.001788     -0.002800      0.012021
      4.13314     -3.97712      3.33232         0.006348     -0.001307     -0.002524
      6.88857     -3.97712      3.33232         0.025114      0.014017     -0.018004
      2.75543     -1.59085      3.33232         0.002669      0.006130      0.002618
      5.51086    -11.13593      3.33232         0.003546      0.000508      0.013526
      1.37771      0.79542      7.77541        -0.002492      0.002729      0.004943
      4.13314     -8.74966      7.77541        -0.022754     -0.012596     -0.019382
     -1.37772     -3.97712      7.77541         0.031920     -0.015433     -0.035037
      1.37771     -3.97712      7.77541         0.007903      0.001688     -0.001100
     -0.00000     -6.36339      7.77541         0.002778     -0.005063     -0.001321
      2.75543     -6.36339      7.77541         0.005790     -0.000527      0.011995
      5.51086     -6.36339      7.77541         0.002203      0.026041     -0.003638
     -0.00000     -1.59085      7.77541         0.002276     -0.002765      0.012244
      4.13314     -3.97712      7.77541        -0.002438      0.002794      0.002348
     -1.37771      0.79542      7.77541         0.007445      0.001976      0.000655
      2.75543     -1.59085      7.77541         0.001942     -0.003704     -0.002631
      5.51086     -1.59085      7.77541         0.001829     -0.000666      0.013023
 -----------------------------------------------------------------------------------
    total drift:                               -0.000048      0.000077      0.000086
```

## Frequencies at the wave vectors that the supercell holds, in THz

(0.000, 0.000, 0.500): 2.55 2.55 2.55 2.55 5.23 5.23

(−0.333, 0.167, −0.167): 2.92 2.92 3.58 4.57 5.07 5.20

(−0.333, −0.333, 0.333): 2.94 2.94 4.62 4.81 6.13 6.13

(−0.333, 0.167, 0.333): 2.95 3.26 3.68 4.31 5.36 5.48

(0.500, 0.500, 0.500): 2.97 2.97 3.91 3.91 5.87 5.87

(−0.500, 0.000, −0.000): 3.27 3.48 3.64 5.31 5.87 6.11

(0.333, 0.333, 0.167): 4.22 4.28 4.28 4.76 6.04 6.04
